# A comparison of methods: Ba5MgZnFeAgBr18 (part 2 of 2)

The nominal charges in Ba5MgZnFeAgBr18 are Ba +2, Mg +2, Zn +2, Fe +2, Ag +2 and Br -1.

VASP's OUTCAR for polymorph S193, relaxed in r2SCAN+D4
  FREE ENERGIE OF THE ION-ELECTRON SYSTEM (eV)
  ---------------------------------------------------
  free  energy   TOTEN  =      -477.0576508338 eV
  energy  without entropy=     -477.0576508338  energy(sigma->0) =     -477.05765083
  Edisp (eV):   -2.33654
  in kB      -1.24739    -1.17386    -1.18583     0.03225     0.00016     0.00525
  external pressure =       -1.20 kB  Pullay stress =        0.00 kB
 VOLUME and BASIS-vectors are now :
 -----------------------------------------------------------------------------
  energy-cutoff  :      600.00
  volume of cell :      894.83
      direct lattice vectors                 reciprocal lattice vectors
     8.781119367  0.014631637  0.000892715     0.113875595  0.002776099  0.004692487
    -0.240978729  9.894711934 -0.005775900    -0.000169272  0.101064967  0.008574915
    -0.403069660 -0.874491523 10.298904011    -0.000009966  0.000056439  0.097102113
  length of vectors
     8.781131603  9.897647618 10.343820590     0.114006041  0.101428228  0.097102130

VASP's OUTCAR for polymorph S361, relaxed in r2SCAN+D3(BJ)
  FREE ENERGIE OF THE ION-ELECTRON SYSTEM (eV)
  ---------------------------------------------------
  free  energy   TOTEN  =      -477.82365457 eV
  energy  without entropy=     -477.82365457  energy(sigma->0) =     -477.82365457
 Edisp (eV)   -3.28425
  in kB      -1.03575    -1.12414    -1.03954     0.02728    -0.03068     0.00851
  external pressure =       -1.07 kB  Pullay stress =        0.00 kB
 VOLUME and BASIS-vectors are now :
 -----------------------------------------------------------------------------
  energy-cutoff  :      600.00
  volume of cell :      865.09
      direct lattice vectors                 reciprocal lattice vectors
     9.411498835 -0.023094548  0.017912006     0.106270776  0.008977696  0.002236026
    -0.790464258  9.359827592 -0.011825122     0.000248973  0.106869410  0.006972508
    -0.152571316 -0.640523816  9.822919724    -0.000193484  0.000112282  0.101807042
  length of vectors
     9.411544216  9.393154216  9.844963213     0.106672755  0.107096913  0.101807288

VASP's OUTCAR for polymorph S361, relaxed in r2SCAN+D4
  FREE ENERGIE OF THE ION-ELECTRON SYSTEM (eV)
  ---------------------------------------------------
  free  energy   TOTEN  =      -476.95653585 eV
  energy  without entropy=     -476.95653585  energy(sigma->0) =     -476.95653585
  Edisp (eV):   -2.38207
  in kB      -1.04961    -1.21688    -1.14928    -0.06803    -0.08466     0.04780
  external pressure =       -1.14 kB  Pullay stress =        0.00 kB
 VOLUME and BASIS-vectors are now :
 -----------------------------------------------------------------------------
  energy-cutoff  :      600.00
  volume of cell :      875.58
      direct lattice vectors                 reciprocal lattice vectors
     9.446442855 -0.044458165  0.042967791     0.105894261  0.009193832  0.001970129
    -0.814635991  9.391597802 -0.040350947     0.000468556  0.106549878  0.007233874
    -0.125567175 -0.669909862  9.875434677    -0.000458829  0.000395360  0.101282351
  length of vectors
     9.446645192  9.426949097  9.898927032     0.106310877  0.106796184  0.101284162

VASP's OUTCAR for polymorph S361, relaxed in r2SCAN+rVV10
  FREE ENERGIE OF THE ION-ELECTRON SYSTEM (eV)
  ---------------------------------------------------
  free  energy   TOTEN  =      -467.29712729 eV
  energy  without entropy=     -467.29712729  energy(sigma->0) =     -467.29712729
  in kB      -1.13924    -1.31753    -1.46139     0.09595     0.16177    -0.03912
  external pressure =       -1.31 kB  Pullay stress =        0.00 kB
 VOLUME and BASIS-vectors are now :
 -----------------------------------------------------------------------------
  energy-cutoff  :      600.00
  volume of cell :      858.57
      direct lattice vectors                 reciprocal lattice vectors
     9.368767056  0.018708815 -0.017664505     0.106724055  0.008927249  0.002254680
    -0.782558534  9.349151816  0.024664602    -0.000200070  0.106926003  0.007135807
    -0.152294375 -0.654244015  9.799204173     0.000192889 -0.000253040  0.102035207
  length of vectors
     9.368802389  9.381878590  9.822200936     0.107120508  0.107164032  0.102035703

VASP's OUTCAR for FeBr3, relaxed in r2SCAN+D3(BJ)
  FREE ENERGIE OF THE ION-ELECTRON SYSTEM (eV)
  ---------------------------------------------------
  free  energy   TOTEN  =      -117.3205796014 eV
  energy  without entropy=     -117.3205796014  energy(sigma->0) =     -117.32057960
 Edisp (eV)   -0.86147
  in kB      -6.66755    -6.66755    -6.62248     0.00002     0.00000    -0.00000
  external pressure =       -6.65 kB  Pullay stress =        0.00 kB
 VOLUME and BASIS-vectors are now :
 -----------------------------------------------------------------------------
  energy-cutoff  :      600.00
  volume of cell :      222.05
      direct lattice vectors                 reciprocal lattice vectors
    -3.213330015  5.565650847 -0.000000000    -0.155601820  0.089836753  0.053693673
     3.213330015  5.565650847 -0.000000000     0.155601820  0.089836753  0.053693673
     0.000000000  3.710433898 -6.208056041     0.000000000 -0.000000000 -0.161081020
  length of vectors
     6.426660029  6.426660029  7.232377169     0.187524876  0.187524876  0.161081020

VASP's OUTCAR for FeBr3, relaxed in r2SCAN+D4
  FREE ENERGIE OF THE ION-ELECTRON SYSTEM (eV)
  ---------------------------------------------------
  free  energy   TOTEN  =      -117.2681784267 eV
  energy  without entropy=     -117.2681784267  energy(sigma->0) =     -117.26817843
  Edisp (eV):   -0.80518
  in kB      -6.05621    -6.05621    -6.07896    -0.00023    -0.00000    -0.00000
  external pressure =       -6.06 kB  Pullay stress =        0.00 kB
 VOLUME and BASIS-vectors are now :
 -----------------------------------------------------------------------------
  energy-cutoff  :      600.00
  volume of cell :      223.15
      direct lattice vectors                 reciprocal lattice vectors
    -3.216095018  5.570439973  0.000000000    -0.155468043  0.089759517  0.053521761
     3.216095018  5.570439973  0.000000000     0.155468043  0.089759517  0.053521761
     0.000000000  3.713626648 -6.227996418     0.000000000  0.000000000 -0.160565282
  length of vectors
     6.432190035  6.432190035  7.251135240     0.187327687  0.187327687  0.160565282

VASP's OUTCAR for AgBr, relaxed in r2SCAN+D3(BJ)
  FREE ENERGIE OF THE ION-ELECTRON SYSTEM (eV)
  ---------------------------------------------------
  free  energy   TOTEN  =       -33.7843674278 eV
  energy  without entropy=      -33.7843674278  energy(sigma->0) =      -33.78436743
 Edisp (eV)   -0.34212
  in kB      -3.81864    -3.81864    -3.81864     0.00000     0.00000     0.00000
  external pressure =       -3.82 kB  Pullay stress =        0.00 kB
 VOLUME and BASIS-vectors are now :
 -----------------------------------------------------------------------------
  energy-cutoff  :      600.00
  volume of cell :       47.21
      direct lattice vectors                 reciprocal lattice vectors
     0.000000000  2.868665454  2.868665454    -0.174297076  0.174297076  0.174297076
     2.868665454 -0.000000000  2.868665454     0.174297076 -0.174297076  0.174297076
     2.868665454  2.868665454 -0.000000000     0.174297076  0.174297076 -0.174297076
  length of vectors
     4.056905591  4.056905591  4.056905591     0.301891391  0.301891391  0.301891391

VASP's OUTCAR for AgBr, relaxed in r2SCAN+D4
  FREE ENERGIE OF THE ION-ELECTRON SYSTEM (eV)
  ---------------------------------------------------
  free  energy   TOTEN  =       -33.7094508826 eV
  energy  without entropy=      -33.7094508826  energy(sigma->0) =      -33.70945088
  Edisp (eV):   -0.26498
  in kB      -3.79530    -3.79530    -3.79530     0.00000    -0.00000     0.00000
  external pressure =       -3.80 kB  Pullay stress =        0.00 kB
 VOLUME and BASIS-vectors are now :
 -----------------------------------------------------------------------------
  energy-cutoff  :      600.00
  volume of cell :       47.55
      direct lattice vectors                 reciprocal lattice vectors
     0.000000000  2.875463166  2.875463166    -0.173885030  0.173885030  0.173885030
     2.875463166 -0.000000000  2.875463166     0.173885030 -0.173885030  0.173885030
     2.875463166  2.875463166 -0.000000000     0.173885030  0.173885030 -0.173885030
  length of vectors
     4.066519008  4.066519008  4.066519008     0.301177707  0.301177707  0.301177707

VASP's OUTCAR for BaBr2, relaxed in r2SCAN+D3(BJ)
  FREE ENERGIE OF THE ION-ELECTRON SYSTEM (eV)
  ---------------------------------------------------
  free  energy   TOTEN  =      -249.2291767796 eV
  energy  without entropy=     -249.2291767796  energy(sigma->0) =     -249.22917678
 Edisp (eV)   -1.51049
  in kB      -0.24657    -0.26018    -0.24487     0.00000     0.00000     0.00000
  external pressure =       -0.25 kB  Pullay stress =        0.00 kB
 VOLUME and BASIS-vectors are now :
 -----------------------------------------------------------------------------
  energy-cutoff  :      600.00
  volume of cell :      405.90
      direct lattice vectors                 reciprocal lattice vectors
     0.000000000 -4.948175289  0.000000000     0.000000000 -0.202094700  0.000000000
    -8.257460521  0.000000000  0.000000000    -0.121102607  0.000000000  0.000000000
     0.000000000  0.000000000 -9.934005922     0.000000000  0.000000000 -0.100664325
  length of vectors
     4.948175289  8.257460521  9.934005922     0.202094700  0.121102607  0.100664325

VASP's OUTCAR for BaBr2, relaxed in r2SCAN+D4
  FREE ENERGIE OF THE ION-ELECTRON SYSTEM (eV)
  ---------------------------------------------------
  free  energy   TOTEN  =      -248.7829936836 eV
  energy  without entropy=     -248.7829936836  energy(sigma->0) =     -248.78299368
  Edisp (eV):   -1.05538
  in kB      -0.18493    -0.21398    -0.20005     0.00000     0.00000     0.00000
  external pressure =       -0.20 kB  Pullay stress =        0.00 kB
 VOLUME and BASIS-vectors are now :
 -----------------------------------------------------------------------------
  energy-cutoff  :      600.00
  volume of cell :      408.76
      direct lattice vectors                 reciprocal lattice vectors
     0.000000000 -4.962856181  0.000000000     0.000000000 -0.201496873  0.000000000
    -8.278119230  0.000000000  0.000000000    -0.120800386  0.000000000  0.000000000
     0.000000000  0.000000000 -9.949575562     0.000000000  0.000000000 -0.100506800
  length of vectors
     4.962856181  8.278119230  9.949575562     0.201496873  0.120800386  0.100506800

VASP's OUTCAR for BaZnBr4, relaxed in r2SCAN+D3(BJ)
  FREE ENERGIE OF THE ION-ELECTRON SYSTEM (eV)
  ---------------------------------------------------
  free  energy   TOTEN  =      -404.7819725945 eV
  energy  without entropy=     -404.7819725945  energy(sigma->0) =     -404.78197259
 Edisp (eV)   -2.76749
  in kB      -0.21529    -0.01445     0.01226     0.00000     0.00000     0.00000
  external pressure =       -0.07 kB  Pullay stress =        0.00 kB
 VOLUME and BASIS-vectors are now :
 -----------------------------------------------------------------------------
  energy-cutoff  :      600.00
  volume of cell :      783.86
      direct lattice vectors                 reciprocal lattice vectors
    -7.614500278  0.000000000  0.000000000    -0.131328382  0.000000000  0.000000000
     0.000000000  0.000000000-10.100910961     0.000000000  0.000000000 -0.099000972
     0.000000000-10.191506243  0.000000000     0.000000000 -0.098120923  0.000000000
  length of vectors
     7.614500278 10.100910961 10.191506243     0.131328382  0.099000972  0.098120923

VASP's OUTCAR for BaZnBr4, relaxed in r2SCAN+D4
  FREE ENERGIE OF THE ION-ELECTRON SYSTEM (eV)
  ---------------------------------------------------
  free  energy   TOTEN  =      -404.0758119805 eV
  energy  without entropy=     -404.0758119805  energy(sigma->0) =     -404.07581198
  Edisp (eV):   -2.04205
  in kB      -0.25449    -0.05602    -0.03953     0.00000     0.00000    -0.00000
  external pressure =       -0.12 kB  Pullay stress =        0.00 kB
 VOLUME and BASIS-vectors are now :
 -----------------------------------------------------------------------------
  energy-cutoff  :      600.00
  volume of cell :      790.26
      direct lattice vectors                 reciprocal lattice vectors
    -7.625248713  0.000000000  0.000000000    -0.131143263  0.000000000  0.000000000
     0.000000000  0.000000000-10.131430368     0.000000000  0.000000000 -0.098702746
     0.000000000-10.229328964  0.000000000     0.000000000 -0.097758123  0.000000000
  length of vectors
     7.625248713 10.131430368 10.229328964     0.131143263  0.098702746  0.097758123

VASP's OUTCAR for MgBr2, relaxed in r2SCAN+D3(BJ)
  FREE ENERGIE OF THE ION-ELECTRON SYSTEM (eV)
  ---------------------------------------------------
  free  energy   TOTEN  =       -36.1856879301 eV
  energy  without entropy=      -36.1856879301  energy(sigma->0) =      -36.18568793
 Edisp (eV)   -0.36643
  in kB      -0.58010    -0.58010    -0.27901    -0.00000     0.00000     0.00000
  external pressure =       -0.48 kB  Pullay stress =        0.00 kB
 VOLUME and BASIS-vectors are now :
 -----------------------------------------------------------------------------
  energy-cutoff  :      600.00
  volume of cell :       79.40
      direct lattice vectors                 reciprocal lattice vectors
    -1.910332587  3.308793100  0.000000000    -0.261734529  0.151112501  0.053069721
     1.910332587  3.308793100  0.000000000     0.261734529  0.151112501  0.053069721
     0.000000000  2.205862067 -6.281045575     0.000000000  0.000000000 -0.159209162
  length of vectors
     3.820665174  3.820665174  6.657128583     0.306849062  0.306849062  0.159209162

VASP's OUTCAR for MgBr2, relaxed in r2SCAN+D4
  FREE ENERGIE OF THE ION-ELECTRON SYSTEM (eV)
  ---------------------------------------------------
  free  energy   TOTEN  =       -36.0751428170 eV
  energy  without entropy=      -36.0751428170  energy(sigma->0) =      -36.07514282
  Edisp (eV):   -0.25091
  in kB      -0.34883    -0.34883    -0.01254     0.00000     0.00000    -0.00000
  external pressure =       -0.24 kB  Pullay stress =        0.00 kB
 VOLUME and BASIS-vectors are now :
 -----------------------------------------------------------------------------
  energy-cutoff  :      600.00
  volume of cell :       80.69
      direct lattice vectors                 reciprocal lattice vectors
    -1.915085432  3.317025270 -0.000000000    -0.261084958  0.150737471  0.052480749
     1.915085432  3.317025270  0.000000000     0.261084958  0.150737471  0.052480749
     0.000000000  2.211350180 -6.351535361     0.000000000 -0.000000000 -0.157442247
  length of vectors
     3.830170865  3.830170865  6.725479244     0.306008774  0.306008774  0.157442247

VASP's OUTCAR for BaFe2Br8, relaxed in r2SCAN+D3(BJ)
  FREE ENERGIE OF THE ION-ELECTRON SYSTEM (eV)
  ---------------------------------------------------
  free  energy   TOTEN  =     -1438.88341740 eV
  energy  without entropy=    -1438.88341740  energy(sigma->0) =    -1438.88341740
 Edisp (eV)   -8.90924
  in kB      -4.03347    -4.07936    -4.12570     0.00004     0.00073     0.00053
  external pressure =       -4.08 kB  Pullay stress =        0.00 kB
 VOLUME and BASIS-vectors are now :
 -----------------------------------------------------------------------------
  energy-cutoff  :      600.00
  volume of cell :     3148.87
      direct lattice vectors                 reciprocal lattice vectors
   -11.105374000  0.000000000  0.000000000    -0.090046495  0.000000000  0.000000000
     0.000000000  0.000000000-13.042586000     0.000000000  0.000000000 -0.076671912
     0.000000000-21.739949000  0.000000000     0.000000000 -0.045998268  0.000000000
  length of vectors
    11.105374000 13.042586000 21.739949000     0.090046495  0.076671912  0.045998268

VASP's OUTCAR for BaFe2Br8, relaxed in r2SCAN+D4
  FREE ENERGIE OF THE ION-ELECTRON SYSTEM (eV)
  ---------------------------------------------------
  free  energy   TOTEN  =     -1437.06766804 eV
  energy  without entropy=    -1437.06766804  energy(sigma->0) =    -1437.06766804
  Edisp (eV):   -7.02700
  in kB      -3.76510    -3.72745    -3.77332     0.00013     0.00069     0.00016
  external pressure =       -3.76 kB  Pullay stress =        0.00 kB
 VOLUME and BASIS-vectors are now :
 -----------------------------------------------------------------------------
  energy-cutoff  :      600.00
  volume of cell :     3176.26
      direct lattice vectors                 reciprocal lattice vectors
   -11.149385921  0.000000000  0.000000000    -0.089691038  0.000000000  0.000000000
     0.000000000  0.000000000-13.101215708     0.000000000  0.000000000 -0.076328794
     0.000000000-21.744709221  0.000000000     0.000000000 -0.045988198  0.000000000
  length of vectors
    11.149385921 13.101215708 21.744709221     0.089691038  0.076328794  0.045988198

VASP's OUTCAR for BaFe2Br8, relaxed in r2SCAN+rVV10
  FREE ENERGIE OF THE ION-ELECTRON SYSTEM (eV)
  ---------------------------------------------------
  free  energy   TOTEN  =     -1404.00873235 eV
  energy  without entropy=    -1404.00873235  energy(sigma->0) =    -1404.00873235
  in kB      -3.68546    -3.60159    -3.65955     0.00050    -0.00007     0.00049
  external pressure =       -3.65 kB  Pullay stress =        0.00 kB
 VOLUME and BASIS-vectors are now :
 -----------------------------------------------------------------------------
  energy-cutoff  :      600.00
  volume of cell :     3099.18
      direct lattice vectors                 reciprocal lattice vectors
   -11.035151000  0.000000000  0.000000000    -0.090619512 -0.000000000 -0.000000000
     0.000000000  0.000000000-12.954832000    -0.000000000 -0.000000000 -0.077191275
     0.000000000-21.678861000  0.000000000    -0.000000000 -0.046127885 -0.000000000
  length of vectors
    11.035151000 12.954832000 21.678861000     0.090619512  0.077191275  0.046127885

VASP's OUTCAR for Fe2Br6 gas, relaxed in r2SCAN+D3(BJ)
  FREE ENERGIE OF THE ION-ELECTRON SYSTEM (eV)
  ---------------------------------------------------
  free  energy   TOTEN  =      -116.11461144 eV
  energy  without entropy=     -116.11461144  energy(sigma->0) =     -116.11461144
 Edisp (eV)   -0.17926
  in kB      -0.35704    -0.35808    -0.35387     0.00717     0.00072    -0.00185
  external pressure =       -0.36 kB  Pullay stress =        0.00 kB
 VOLUME and BASIS-vectors are now :
 -----------------------------------------------------------------------------
  energy-cutoff  :      600.00
  volume of cell :     3859.59
      direct lattice vectors                 reciprocal lattice vectors
    14.620010000  0.000000000  0.000000000     0.068399406 -0.000000000 -0.000000000
     0.000000000 15.653120000 -0.000000000     0.000000000  0.063885027  0.000000000
     0.000000000 -0.000000000 16.865240000     0.000000000  0.000000000  0.059293553
  length of vectors
    14.620010000 15.653120000 16.865240000     0.068399406  0.063885027  0.059293553

VASP's OUTCAR for Fe2Br6 gas, relaxed in r2SCAN+D4
  FREE ENERGIE OF THE ION-ELECTRON SYSTEM (eV)
  ---------------------------------------------------
  free  energy   TOTEN  =      -116.08358907 eV
  energy  without entropy=     -116.08358907  energy(sigma->0) =     -116.08358907
  Edisp (eV):   -0.14822
  in kB      -0.35053    -0.35178    -0.34460     0.00731     0.00108    -0.00136
  external pressure =       -0.35 kB  Pullay stress =        0.00 kB
 VOLUME and BASIS-vectors are now :
 -----------------------------------------------------------------------------
  energy-cutoff  :      600.00
  volume of cell :     3859.59
      direct lattice vectors                 reciprocal lattice vectors
    14.620010000  0.000000000  0.000000000     0.068399406 -0.000000000 -0.000000000
     0.000000000 15.653120000 -0.000000000     0.000000000  0.063885027  0.000000000
     0.000000000 -0.000000000 16.865240000     0.000000000  0.000000000  0.059293553
  length of vectors
    14.620010000 15.653120000 16.865240000     0.068399406  0.063885027  0.059293553

VASP's OUTCAR for Fe2Br6 gas, relaxed in r2SCAN+rVV10
  FREE ENERGIE OF THE ION-ELECTRON SYSTEM (eV)
  ---------------------------------------------------
  free  energy   TOTEN  =      -112.9229227448 eV
  energy  without entropy=     -112.9229227448  energy(sigma->0) =     -112.92292274
  in kB       -0.3892817     -0.3934830     -0.4253956      0.0153196     -0.0108166     -0.0083898
  external PRESSURE =      -0.4027201 kB  Pullay stress =       0.0000000 kB
 VOLUME and BASIS-vectors are now :
 -----------------------------------------------------------------------------
  energy-cutoff  :      600.00
  volume of cell :     3859.59
      direct lattice vectors                 reciprocal lattice vectors
    14.620010000  0.000000000  0.000000000     0.068399406 -0.000000000 -0.000000000
     0.000000000 15.653120000 -0.000000000     0.000000000  0.063885027  0.000000000
     0.000000000 -0.000000000 16.865240000     0.000000000  0.000000000  0.059293553
  length of vectors
    14.620010000 15.653120000 16.865240000     0.068399406  0.063885027  0.059293553

VASP's OUTCAR for ZnBr2 gas, relaxed in r2SCAN+D3(BJ)
  FREE ENERGIE OF THE ION-ELECTRON SYSTEM (eV)
  ---------------------------------------------------
  free  energy   TOTEN  =       -37.36568174 eV
  energy  without entropy=      -37.36568174  energy(sigma->0) =      -37.36568174
 Edisp (eV)   -0.02162
  in kB      -0.00797    -0.01534    -0.01302    -0.00017     0.00049     0.00067
  external pressure =       -0.01 kB  Pullay stress =        0.00 kB
 VOLUME and BASIS-vectors are now :
 -----------------------------------------------------------------------------
  energy-cutoff  :      600.00
  volume of cell :     2601.62
      direct lattice vectors                 reciprocal lattice vectors
    13.271510000  0.000000000  0.000000000     0.075349376 -0.000000000 -0.000000000
     0.000000000 13.576970000  0.000000000     0.000000000  0.073654136 -0.000000000
     0.000000000  0.000000000 14.438470000     0.000000000 -0.000000000  0.069259416
  length of vectors
    13.271510000 13.576970000 14.438470000     0.075349376  0.073654136  0.069259416

VASP's OUTCAR for ZnBr2 gas, relaxed in r2SCAN+D4
  FREE ENERGIE OF THE ION-ELECTRON SYSTEM (eV)
  ---------------------------------------------------
  free  energy   TOTEN  =       -37.36087052 eV
  energy  without entropy=      -37.36087052  energy(sigma->0) =      -37.36087052
  Edisp (eV):   -0.01681
  in kB      -0.00782    -0.01523    -0.01297    -0.00015     0.00054     0.00071
  external pressure =       -0.01 kB  Pullay stress =        0.00 kB
 VOLUME and BASIS-vectors are now :
 -----------------------------------------------------------------------------
  energy-cutoff  :      600.00
  volume of cell :     2601.62
      direct lattice vectors                 reciprocal lattice vectors
    13.271510000  0.000000000  0.000000000     0.075349376 -0.000000000 -0.000000000
     0.000000000 13.576970000  0.000000000     0.000000000  0.073654136 -0.000000000
     0.000000000  0.000000000 14.438470000     0.000000000 -0.000000000  0.069259416
  length of vectors
    13.271510000 13.576970000 14.438470000     0.075349376  0.073654136  0.069259416

VASP's OUTCAR for ZnBr2 gas, relaxed in r2SCAN+rVV10
  FREE ENERGIE OF THE ION-ELECTRON SYSTEM (eV)
  ---------------------------------------------------
  free  energy   TOTEN  =       -36.1284397742 eV
  energy  without entropy=      -36.1284397742  energy(sigma->0) =      -36.12843977
  in kB       -0.0051855     -0.0139083     -0.0127083     -0.0017045     -0.0023709     -0.0011808
  external PRESSURE =      -0.0106007 kB  Pullay stress =       0.0000000 kB
 VOLUME and BASIS-vectors are now :
 -----------------------------------------------------------------------------
  energy-cutoff  :      600.00
  volume of cell :     2601.62
      direct lattice vectors                 reciprocal lattice vectors
    13.271510000  0.000000000  0.000000000     0.075349376 -0.000000000 -0.000000000
     0.000000000 13.576970000  0.000000000     0.000000000  0.073654136 -0.000000000
     0.000000000  0.000000000 14.438470000     0.000000000 -0.000000000  0.069259416
  length of vectors
    13.271510000 13.576970000 14.438470000     0.075349376  0.073654136  0.069259416
